# Ordering by a cluster expansion and Monte Carlo: ZnCr2CuI2Br8

DFT here is VASP in r²SCAN+rVV10.

## The cells

The lattice of ZnCr2CuI2Br8 (F3), in its primitive cell (Å, degrees and fractional coordinates), with the shared sites' fillings Cr 0.5, Cu 0.25, Zn 0.25; Br 0.8, I 0.2
P-1; a 6.465, b 7.265, c 9.777, α 110.2, β 90.4, γ 116.1
Br/I 0.187 0.531 0.752
Br/I 0.813 0.469 0.248
Br/I 0.372 0.909 0.141
Br/I 0.628 0.091 0.859
Br/I 0.980 0.106 0.333
Br/I 0.020 0.894 0.667
Br/I 0.554 0.313 0.548
Br/I 0.446 0.687 0.452
Br/I 0.222 0.289 0.049
Br/I 0.778 0.711 0.951
Cr/Cu/Zn 0.803 0.113 0.110
Cr/Cu/Zn 0.197 0.887 0.890
Cr/Cu/Zn 0.594 0.696 0.685
Cr/Cu/Zn 0.406 0.304 0.315

The last line of VASP's OSZICAR on the fine mesh, in eV for the primitive cell
F3-1, 42 atoms: 1 F= -.64981810E+03 E0= -.64981810E+03  d E =-.113980E-26  mag=    20.9998
F3-15, 42 atoms: 1 F= -.64972717E+03 E0= -.64972717E+03  d E =-.272244E-20  mag=    20.9996
O3, 14 atoms: 1 F= -.21657517E+03 E0= -.21657517E+03  d E =-.819191E-26  mag=     7.0000
O4, 14 atoms: 1 F= -.21655859E+03 E0= -.21655859E+03  d E =-.139059E-45  mag=     7.0000
O5, 14 atoms: 1 F= -.21655798E+03 E0= -.21655798E+03  d E =-.850071E-13  mag=     6.9999
O6, 14 atoms: 1 F= -.21655147E+03 E0= -.21655147E+03  d E =-.137198E-16  mag=     7.0000
F3-262, 42 atoms: 1 F= -.64958511E+03 E0= -.64958511E+03  d E =-.209932E-18  mag=    20.9997
O8, 14 atoms: 1 F= -.21652705E+03 E0= -.21652705E+03  d E =-.483096E-44  mag=     7.0000
O9, 14 atoms: 1 F= -.21652115E+03 E0= -.21652115E+03  d E =-.154521E-29  mag=     7.0000
O10, 14 atoms: 1 F= -.21652043E+03 E0= -.21652043E+03  d E =-.313765E-15  mag=     7.0000
O11, 14 atoms: 1 F= -.21650889E+03 E0= -.21650889E+03  d E =-.421080E-30  mag=     7.0000
O12, 28 atoms: 1 F= -.43299310E+03 E0= -.43299310E+03  d E =-.410999E-13  mag=    13.9995
F3-566, 42 atoms: 1 F= -.64947936E+03 E0= -.64947851E+03  d E =-.170126E-02  mag=    20.9992
O14, 14 atoms: 1 F= -.21649051E+03 E0= -.21649051E+03  d E =-.603925E-22  mag=     7.0000
O15, 14 atoms: 1 F= -.21648643E+03 E0= -.21648643E+03  d E =-.194659E-27  mag=     7.0000
F3-728, 42 atoms: 1 F= -.64933590E+03 E0= -.64933590E+03  d E =-.141196E-13  mag=    20.9994
O17, 14 atoms: 1 F= -.21644270E+03 E0= -.21644270E+03  d E =-.267619E-32  mag=     7.0000
O18, 14 atoms: 1 F= -.21644003E+03 E0= -.21644003E+03  d E =-.384343E-11  mag=     6.9998
O19, 14 atoms: 1 F= -.21641838E+03 E0= -.21641838E+03  d E =-.179650E-17  mag=     7.0000
O20, 14 atoms: 1 F= -.21640935E+03 E0= -.21640935E+03  d E =-.554158E-17  mag=     7.0000
O21, 14 atoms: 1 F= -.21640734E+03 E0= -.21640734E+03  d E =-.134071E-41  mag=     7.0000
O22, 14 atoms: 1 F= -.21640307E+03 E0= -.21640307E+03  d E =-.251711E-31  mag=     7.0000
O23, 14 atoms: 1 F= -.21639346E+03 E0= -.21639346E+03  d E =-.105717E-16  mag=     6.9999
F3-1003, 42 atoms: 1 F= -.64916975E+03 E0= -.64916975E+03  d E =-.168265E-20  mag=    18.9999
O25, 14 atoms: 1 F= -.21638984E+03 E0= -.21638984E+03  d E =-.238976E-25  mag=     6.9999
O26, 14 atoms: 1 F= -.21638558E+03 E0= -.21638558E+03  d E =-.142671E-24  mag=     7.0000
O27, 14 atoms: 1 F= -.21637666E+03 E0= -.21637666E+03  d E =-.228474E-16  mag=     6.9999
O28, 14 atoms: 1 F= -.21637590E+03 E0= -.21637590E+03  d E =-.315649E-17  mag=     6.9999
O29, 14 atoms: 1 F= -.21635887E+03 E0= -.21635887E+03  d E =-.118249E-51  mag=     7.0000
O30, 14 atoms: 1 F= -.21633611E+03 E0= -.21633611E+03  d E =-.105016E-11  mag=     7.0000
O31, 14 atoms: 1 F= -.21633385E+03 E0= -.21633385E+03  d E =-.212186E-11  mag=     6.9999
O32, 14 atoms: 1 F= -.21633301E+03 E0= -.21633301E+03  d E =-.521814E-26  mag=     7.0000
O33, 14 atoms: 1 F= -.21633087E+03 E0= -.21633087E+03  d E =-.204930E-15  mag=     7.0000
O34, 14 atoms: 1 F= -.21632144E+03 E0= -.21632144E+03  d E =-.468399E-28  mag=     6.9999
O35, 14 atoms: 1 F= -.21631404E+03 E0= -.21631404E+03  d E =-.438872E-11  mag=     6.9999
O36, 14 atoms: 1 F= -.21631296E+03 E0= -.21631296E+03  d E =-.143436E-28  mag=     7.0000
O37, 14 atoms: 1 F= -.21631287E+03 E0= -.21631287E+03  d E =-.150246E-43  mag=     7.0000
O38, 14 atoms: 1 F= -.21628284E+03 E0= -.21628284E+03  d E =-.729467E-46  mag=     7.0001
O39, 14 atoms: 1 F= -.21625933E+03 E0= -.21625933E+03  d E =-.224815E-18  mag=     6.9999
O40, 14 atoms: 1 F= -.21623230E+03 E0= -.21623230E+03  d E =-.455450E-19  mag=     6.9998

Orderings in DFT, in meV per atom from the lowest. Those without an earlier name are named O with their rank
| Ordering | Atoms | Space group | Volume (Å³/atom) | Gap in r²SCAN+rVV10 (eV) | DFT | Predicted with it left out |
| --- | --- | --- | --- | --- | --- | --- |
| F3-1 | 42 | P1 | 27.46 | 0.468 | 0.00 | 1.86 |
| F3-15 | 42 | P1 | 27.48 | 0.388 | 2.16 | 2.42 |
| O3 | 14 | P1 | 27.80 | 0.608 | 2.20 | 6.80 |
| O4 | 14 | P1 | 27.80 | 0.624 | 3.39 | 8.06 |
| O5 | 14 | P1 | 27.31 | 0.285 | 3.43 | 2.83 |
| O6 | 14 | P1 | 27.89 | 0.544 | 3.90 | 4.89 |
| F3-262 | 42 | P1 | 27.44 | 0.390 | 5.55 | 4.34 |
| O8 | 14 | P1 | 27.76 | 0.593 | 5.64 | 8.42 |
| O9 | 14 | P1 | 27.84 | 0.510 | 6.06 | 10.38 |
| O10 | 14 | P1 | 27.33 | 0.485 | 6.11 | 6.48 |
| O11 | 14 | P1 | 27.30 | 0.479 | 6.94 | 8.67 |
| O12 | 28 | P1 | 27.45 | 0.458 | 7.82 | 7.00 |
| F3-566 | 42 | P1 | 27.54 | 0.299 | 8.09 | 3.93 |
| O14 | 14 | P1 | 27.42 | 0.507 | 8.25 | 7.69 |
| O15 | 14 | P1 | 27.43 | 0.491 | 8.54 | 10.09 |
| F3-728 | 42 | P1 | 27.66 | 0.460 | 11.48 | 10.40 |
| O17 | 14 | P1 | 27.66 | 0.574 | 11.67 | 16.35 |
| O18 | 14 | P1 | 27.26 | 0.270 | 11.86 | 9.69 |
| O19 | 14 | P1 | 28.04 | 0.400 | 13.40 | 18.30 |
| O20 | 14 | P1 | 27.35 | 0.461 | 14.05 | 12.52 |
| O21 | 14 | P1 | 27.61 | 0.619 | 14.19 | 12.75 |
| O22 | 14 | P1 | 27.40 | 0.537 | 14.50 | 11.67 |
| O23 | 14 | P1 | 27.63 | 0.376 | 15.18 | 14.64 |
| F3-1003 | 42 | P1 | 27.79 | 0.403 | 15.44 | 16.97 |
| O25 | 14 | P1 | 27.42 | 0.436 | 15.44 | 16.37 |
| O26 | 14 | P1 | 27.38 | 0.464 | 15.75 | 15.14 |
| O27 | 14 | P1 | 27.48 | 0.394 | 16.38 | 14.59 |
| O28 | 14 | P1 | 27.72 | 0.570 | 16.44 | 17.97 |
| O29 | 14 | P1 | 27.77 | 0.690 | 17.65 | 19.91 |
| O30 | 14 | P1 | 27.93 | 0.711 | 19.28 | 17.52 |
| O31 | 14 | P1 | 27.63 | 0.604 | 19.44 | 17.09 |
| O32 | 14 | P1 | 27.55 | 0.657 | 19.50 | 19.73 |
| O33 | 14 | P1 | 27.54 | 0.485 | 19.65 | 17.14 |
| O34 | 14 | P1 | 27.76 | 0.545 | 20.33 | 19.30 |
| O35 | 14 | P1 | 27.73 | 0.347 | 20.86 | 26.86 |
| O36 | 14 | P1 | 27.71 | 0.635 | 20.93 | 18.63 |
| O37 | 14 | P1 | 27.88 | 0.630 | 20.94 | 23.69 |
| O38 | 14 | P1 | 27.69 | 0.692 | 23.09 | 18.34 |
| O39 | 14 | P1 | 27.53 | 0.406 | 24.76 | 20.45 |
| O40 | 14 | P1 | 27.65 | 0.369 | 26.70 | 17.77 |

## The lowest new orderings as DFT relaxed them

O3: a 6.525, b 7.538, c 9.695, α 108.8, β 90.9, γ 118.3
Br 0.191 0.492 0.746
Br 0.801 0.504 0.253
I 0.377 0.925 0.163
I 0.638 0.083 0.848
Br 0.981 0.114 0.337
Br 0.017 0.886 0.660
Br 0.557 0.322 0.546
Br 0.441 0.682 0.459
Br 0.222 0.313 0.075
Br 0.763 0.678 0.929
Cu 0.820 0.151 0.126
Zn 0.166 0.819 0.864
Cr 0.601 0.683 0.695
Cr 0.402 0.322 0.308
Energy 2.20 meV per atom.

O4: a 6.526, b 7.301, c 9.989, α 112.4, β 87.3, γ 116.6
Br 0.196 0.533 0.755
Br 0.805 0.470 0.247
Br 0.386 0.920 0.174
Br 0.598 0.068 0.828
Br 0.998 0.103 0.357
Br 0.995 0.897 0.645
Br 0.558 0.319 0.544
Br 0.434 0.675 0.452
I 0.238 0.292 0.057
I 0.772 0.700 0.934
Zn 0.808 0.106 0.154
Cu 0.192 0.894 0.863
Cr 0.593 0.701 0.686
Cr 0.406 0.297 0.310
Energy 3.39 meV per atom.

O5: a 6.679, b 7.230, c 9.624, α 111.0, β 91.0, γ 115.8
Br 0.206 0.530 0.757
I 0.827 0.486 0.246
Br 0.353 0.913 0.154
Br 0.631 0.080 0.848
I 0.966 0.101 0.347
Br 0.999 0.886 0.663
Br 0.545 0.310 0.549
Br 0.447 0.685 0.454
Br 0.251 0.293 0.058
Br 0.763 0.710 0.941
Cu 0.795 0.092 0.097
Zn 0.196 0.892 0.891
Cr 0.598 0.698 0.699
Cr 0.399 0.298 0.302
Energy 3.43 meV per atom.

O6: a 6.551, b 7.574, c 9.671, α 109.4, β 90.3, γ 118.3
Br 0.196 0.495 0.759
Br 0.800 0.499 0.251
Br 0.364 0.941 0.154
I 0.625 0.068 0.843
Br 0.970 0.100 0.333
I 0.034 0.892 0.654
Br 0.550 0.308 0.539
Br 0.429 0.662 0.455
Br 0.235 0.324 0.074
Br 0.780 0.687 0.928
Zn 0.827 0.173 0.135
Cu 0.187 0.851 0.885
Cr 0.588 0.667 0.694
Cr 0.390 0.305 0.301
Energy 3.90 meV per atom.

O8: a 6.520, b 7.415, c 9.998, α 112.7, β 86.7, γ 118.1
Br 0.193 0.541 0.762
Br 0.813 0.472 0.255
Br 0.382 0.914 0.170
I 0.622 0.097 0.831
Br 0.985 0.084 0.348
Br 0.001 0.892 0.642
Br 0.549 0.312 0.546
Br 0.432 0.662 0.454
I 0.243 0.294 0.061
Br 0.769 0.717 0.924
Zn 0.807 0.107 0.151
Cu 0.180 0.895 0.864
Cr 0.597 0.696 0.689
Cr 0.404 0.289 0.311
Energy 5.64 meV per atom.

O9: a 6.496, b 7.578, c 9.764, α 110.5, β 88.2, γ 118.6
Br 0.190 0.507 0.756
Br 0.812 0.493 0.249
Br 0.382 0.942 0.162
I 0.617 0.074 0.831
Br 0.983 0.104 0.351
Br 0.013 0.889 0.655
Br 0.556 0.319 0.541
Br 0.435 0.665 0.449
Br 0.228 0.299 0.072
I 0.767 0.689 0.939
Zn 0.822 0.151 0.149
Cu 0.181 0.854 0.862
Cr 0.592 0.682 0.687
Cr 0.399 0.304 0.304
Energy 6.06 meV per atom.

O10: a 6.696, b 7.259, c 9.636, α 110.4, β 91.6, γ 116.7
Br 0.200 0.523 0.751
I 0.826 0.488 0.258
Br 0.348 0.910 0.153
I 0.645 0.107 0.850
Br 0.982 0.106 0.333
Br 0.999 0.880 0.664
Br 0.532 0.299 0.548
Br 0.449 0.681 0.451
Br 0.252 0.297 0.059
Br 0.759 0.714 0.945
Cu 0.814 0.106 0.105
Zn 0.188 0.882 0.894
Cr 0.594 0.690 0.696
Cr 0.389 0.291 0.301
Energy 6.11 meV per atom.

O11: a 6.640, b 7.225, c 9.723, α 110.9, β 91.4, γ 116.1
Br 0.197 0.528 0.752
I 0.827 0.488 0.252
Br 0.352 0.910 0.148
Br 0.633 0.086 0.856
Br 0.982 0.107 0.329
Br 0.997 0.891 0.667
I 0.542 0.281 0.553
Br 0.448 0.680 0.455
Br 0.251 0.299 0.056
Br 0.761 0.717 0.946
Cu 0.805 0.100 0.102
Zn 0.197 0.895 0.891
Cr 0.595 0.700 0.704
Cr 0.391 0.291 0.296
Energy 6.94 meV per atom.

O12: a 7.330, b 9.849, c 11.829, α 65.2, β 83.1, γ 84.5
Br 0.050 0.753 0.720
I 0.955 0.246 0.287
Br 0.673 0.151 0.098
Br 0.334 0.841 0.896
Br 0.450 0.325 0.332
Br 0.558 0.658 0.674
Br 0.766 0.543 0.000
Br 0.235 0.455 0.998
Br 0.167 0.075 0.074
I 0.828 0.945 0.910
Cu 0.648 0.102 0.355
Zn 0.351 0.878 0.663
Cr 0.045 0.695 0.949
Cr 0.958 0.304 0.040
Br 0.524 0.749 0.228
Br 0.458 0.252 0.778
Br 0.160 0.149 0.616
I 0.856 0.853 0.384
Br 0.950 0.351 0.817
Br 0.037 0.674 0.168
Br 0.268 0.537 0.508
I 0.760 0.447 0.496
Br 0.638 0.050 0.603
Br 0.362 0.943 0.415
Zn 0.162 0.128 0.846
Cu 0.824 0.893 0.146
Cr 0.541 0.696 0.450
Cr 0.453 0.293 0.555
Energy 7.82 meV per atom.

O14: a 6.633, b 7.174, c 9.721, α 111.2, β 91.4, γ 114.6
Br 0.214 0.530 0.757
Br 0.797 0.458 0.244
Br 0.356 0.905 0.150
Br 0.635 0.086 0.858
I 0.976 0.101 0.344
Br 0.000 0.886 0.664
Br 0.554 0.317 0.546
I 0.440 0.710 0.450
Br 0.244 0.289 0.057
Br 0.770 0.710 0.944
Cu 0.793 0.097 0.102
Zn 0.190 0.888 0.892
Cr 0.604 0.704 0.704
Cr 0.403 0.295 0.296
Energy 8.25 meV per atom.

O15: a 6.658, b 7.246, c 9.732, α 111.2, β 90.9, γ 116.2
Br 0.201 0.523 0.754
I 0.822 0.483 0.250
Br 0.352 0.907 0.152
Br 0.639 0.082 0.860
Br 0.982 0.109 0.331
Br 0.003 0.886 0.668
Br 0.536 0.310 0.545
I 0.451 0.713 0.452
Br 0.250 0.288 0.054
Br 0.761 0.706 0.945
Cu 0.804 0.094 0.102
Zn 0.190 0.882 0.893
Cr 0.599 0.699 0.705
Cr 0.389 0.291 0.297
Energy 8.54 meV per atom.

O17: a 6.365, b 7.234, c 10.143, α 110.9, β 88.6, γ 116.0
Br 0.202 0.508 0.762
Br 0.812 0.475 0.246
Br 0.401 0.933 0.168
I 0.625 0.096 0.862
Br 0.983 0.112 0.337
Br 0.997 0.886 0.653
I 0.558 0.297 0.545
Br 0.429 0.677 0.436
Br 0.227 0.305 0.075
Br 0.805 0.739 0.978
Cr 0.812 0.109 0.117
Zn 0.145 0.836 0.846
Cu 0.578 0.692 0.680
Cr 0.402 0.308 0.303
Energy 11.67 meV per atom.

O18: a 6.593, b 7.202, c 9.677, α 110.6, β 91.6, γ 114.9
I 0.168 0.509 0.751
Br 0.809 0.463 0.235
Br 0.394 0.921 0.147
Br 0.645 0.087 0.854
Br 0.972 0.094 0.329
I 0.028 0.893 0.651
Br 0.554 0.315 0.559
Br 0.456 0.703 0.459
Br 0.203 0.273 0.057
Br 0.749 0.707 0.948
Cr 0.798 0.098 0.103
Cu 0.199 0.902 0.902
Cr 0.597 0.697 0.698
Zn 0.405 0.311 0.314
Energy 11.86 meV per atom.

O19: a 6.281, b 7.217, c 10.057, α 106.3, β 90.7, γ 114.9
Br 0.234 0.523 0.779
Br 0.802 0.472 0.246
Br 0.390 0.936 0.152
I 0.625 0.143 0.869
Br 0.973 0.102 0.334
I 0.002 0.874 0.662
Br 0.532 0.251 0.515
Br 0.415 0.655 0.431
Br 0.226 0.334 0.082
Br 0.820 0.772 0.984
Cr 0.812 0.126 0.112
Cu 0.198 0.878 0.894
Zn 0.555 0.610 0.648
Cr 0.391 0.298 0.299
Energy 13.40 meV per atom.

O20: a 6.625, b 7.252, c 9.684, α 110.4, β 91.6, γ 116.0
I 0.169 0.507 0.740
Br 0.816 0.464 0.237
I 0.370 0.895 0.148
Br 0.648 0.089 0.853
Br 0.972 0.101 0.330
Br 0.014 0.888 0.667
Br 0.551 0.320 0.562
Br 0.471 0.712 0.460
Br 0.211 0.273 0.053
Br 0.747 0.708 0.948
Cr 0.806 0.101 0.101
Cu 0.186 0.891 0.895
Cr 0.606 0.704 0.699
Zn 0.410 0.322 0.317
Energy 14.05 meV per atom.

O21: a 6.368, b 7.386, c 9.774, α 108.4, β 91.2, γ 115.7
Br 0.195 0.537 0.752
Br 0.794 0.479 0.234
Br 0.365 0.866 0.121
Br 0.612 0.070 0.849
I 0.985 0.086 0.351
Br 0.026 0.908 0.673
I 0.577 0.321 0.551
Br 0.450 0.718 0.467
Br 0.209 0.248 0.047
Br 0.778 0.688 0.926
Zn 0.787 0.134 0.139
Cr 0.195 0.884 0.895
Cr 0.603 0.708 0.696
Cu 0.402 0.328 0.307
Energy 14.19 meV per atom.

## Every temperature

Canonical Monte Carlo (mchammer), cooling 16 boxes of 6×6×4 cells with 2016 shared sites, for about 114 kept sweeps at each temperature. Energies are from the lowest ordering in DFT, and ± is the standard error over the boxes. Vibrations are left out. The random limit has 28.58 meV per atom (its height over that ordering's fitted energy varies by ± 1.88 over refits), and an entropy of 0.6545 k per atom, from which the rest is integrated. Its error grows on cooling, and can take it below zero
| T (K) | Energy (meV/atom) | Heat capacity (k per shared site) | Entropy (k/atom) | Free energy (meV/atom) |
| --- | --- | --- | --- | --- |
| 40000 | 28.96 ± 0.03 | 0.000 ± 0.000 | 0.6545 | −2227.22 |
| 16000 | 28.05 ± 0.03 | 0.001 ± 0.000 | 0.6541 | −873.78 |
| 9000 | 26.90 ± 0.03 | 0.003 ± 0.000 | 0.6529 | −479.48 |
| 6000 | 25.73 ± 0.02 | 0.007 ± 0.000 | 0.6510 | −310.88 |
| 4000 | 23.96 ± 0.03 | 0.015 ± 0.001 | 0.6468 | −198.97 |
| 3000 | 22.31 ± 0.04 | 0.025 ± 0.001 | 0.6412 | −143.45 |
| 2400 | 20.87 ± 0.03 | 0.035 ± 0.002 | 0.6349 | −110.44 |
| 2000 | 19.48 ± 0.04 | 0.043 ± 0.002 | 0.6275 | −88.67 |
| 1700 | 18.16 ± 0.03 | 0.055 ± 0.002 | 0.6192 | −72.55 |
| 1450 | 16.81 ± 0.02 | 0.066 ± 0.003 | 0.6092 | −59.31 |
| 1200 | 15.11 ± 0.04 | 0.099 ± 0.003 | 0.5941 | −46.33 |
| 1050 | 13.80 ± 0.04 | 0.100 ± 0.006 | 0.5806 | −38.73 |
| 900 | 12.18 ± 0.04 | 0.136 ± 0.007 | 0.5612 | −31.34 |
| 780 | 10.71 ± 0.05 | 0.163 ± 0.006 | 0.5407 | −25.64 |
| 680 | 9.17 ± 0.04 | 0.165 ± 0.011 | 0.5162 | −21.08 |
| 600 | 7.83 ± 0.05 | 0.219 ± 0.012 | 0.4917 | −17.60 |
| 520 | 6.13 ± 0.04 | 0.192 ± 0.017 | 0.4563 | −14.32 |
| 450 | 4.75 ± 0.05 | 0.180 ± 0.012 | 0.4233 | −11.66 |
| 390 | 3.63 ± 0.04 | 0.174 ± 0.008 | 0.3921 | −9.55 |
| 340 | 2.58 ± 0.04 | 0.178 ± 0.009 | 0.3585 | −7.93 |
| 300 | 1.76 ± 0.02 | 0.203 ± 0.006 | 0.3288 | −6.74 |
| 288 | 1.52 ± 0.02 | 0.205 ± 0.006 | 0.3191 | −6.40 |
| 277 | 1.29 ± 0.01 | 0.218 ± 0.008 | 0.3096 | −6.10 |
| 266 | 1.08 ± 0.01 | 0.227 ± 0.007 | 0.3010 | −5.81 |
| 260 | 0.96 ± 0.01 | 0.230 ± 0.005 | 0.2953 | −5.66 |
| 244 | 0.61 ± 0.01 | 0.231 ± 0.006 | 0.2793 | −5.26 |
| 233 | 0.38 ± 0.01 | 0.244 ± 0.006 | 0.2680 | −5.00 |
| 225 | 0.21 ± 0.01 | 0.240 ± 0.006 | 0.2595 | −4.82 |
| 210 | −0.12 ± 0.02 | 0.236 ± 0.006 | 0.2420 | −4.50 |
| 199 | −0.39 ± 0.02 | 0.250 ± 0.009 | 0.2266 | −4.28 |
| 195 | −0.51 ± 0.02 | 0.234 ± 0.009 | 0.2198 | −4.20 |
| 188 | −0.68 ± 0.03 | 0.236 ± 0.011 | 0.2092 | −4.07 |
| 177 | −0.95 ± 0.03 | 0.198 ± 0.007 | 0.1922 | −3.88 |
| 170 | −1.11 ± 0.03 | 0.192 ± 0.007 | 0.1811 | −3.77 |
| 145 | −1.55 ± 0.04 | 0.159 ± 0.011 | 0.1488 | −3.41 |
| 125 | −1.83 ± 0.02 | 0.108 ± 0.007 | 0.1248 | −3.17 |
| 105 | −2.03 ± 0.02 | 0.080 ± 0.005 | 0.1043 | −2.97 |
| 90 | −2.16 ± 0.02 | 0.056 ± 0.003 | 0.0882 | −2.85 |
| 75 | −2.27 ± 0.03 | 0.056 ± 0.005 | 0.0728 | −2.74 |
| 62 | −2.33 ± 0.03 | 0.043 ± 0.004 | 0.0623 | −2.67 |
| 50 | −2.39 ± 0.03 | 0.035 ± 0.003 | 0.0507 | −2.61 |
| 40 | −2.42 ± 0.03 | 0.022 ± 0.005 | 0.0421 | −2.57 |

Order of Cr/Cu/Zn in those boxes. α is the Warren–Cowley parameter of a shell, with its number of neighbours: negative where unlike neighbours are commoner than by chance. The strongest wave's share of the occupations' variance, and the correlation beyond a quarter of the box along each axis (a root mean square), are near 0 without long-range order. Both leave out the order that comes from each element's preference for kinds of site, which the next table has, so they are also 0 in a crystal that is fully ordered in that way
| T (K) | α at 3.53 Å (0.5) | α at 3.72 Å (1) | α at 3.79 Å (1) | α at 3.80 Å (0.5) | α at 3.89 Å (0.5) | Strongest wave | Far along a | Far along b | Far along c |
| --- | --- | --- | --- | --- | --- | --- | --- | --- | --- |
| 40000 | −0.005 | −0.007 | −0.009 | −0.011 | −0.014 | 0.029 | 0.03 | 0.03 | 0.03 |
| 16000 | −0.015 | −0.014 | −0.018 | −0.030 | −0.028 | 0.028 | 0.03 | 0.03 | 0.03 |
| 9000 | −0.004 | −0.032 | −0.031 | −0.068 | −0.056 | 0.029 | 0.03 | 0.03 | 0.03 |
| 6000 | 0.007 | −0.046 | −0.046 | −0.084 | −0.066 | 0.029 | 0.03 | 0.03 | 0.03 |
| 4000 | 0.003 | −0.058 | −0.069 | −0.111 | −0.087 | 0.029 | 0.03 | 0.03 | 0.03 |
| 3000 | 0.015 | −0.077 | −0.091 | −0.133 | −0.099 | 0.029 | 0.03 | 0.03 | 0.03 |
| 2400 | 0.032 | −0.096 | −0.109 | −0.143 | −0.108 | 0.029 | 0.03 | 0.03 | 0.03 |
| 2000 | 0.054 | −0.113 | −0.133 | −0.149 | −0.110 | 0.029 | 0.03 | 0.04 | 0.03 |
| 1700 | 0.079 | −0.141 | −0.159 | −0.158 | −0.103 | 0.029 | 0.04 | 0.03 | 0.03 |
| 1450 | 0.108 | −0.159 | −0.184 | −0.142 | −0.087 | 0.029 | 0.03 | 0.03 | 0.03 |
| 1200 | 0.173 | −0.194 | −0.217 | −0.117 | −0.056 | 0.028 | 0.03 | 0.03 | 0.03 |
| 1050 | 0.227 | −0.222 | −0.248 | −0.084 | −0.031 | 0.028 | 0.03 | 0.03 | 0.03 |
| 900 | 0.314 | −0.259 | −0.293 | −0.051 | 0.013 | 0.027 | 0.03 | 0.03 | 0.03 |
| 780 | 0.415 | −0.305 | −0.335 | 0.012 | 0.067 | 0.026 | 0.03 | 0.03 | 0.03 |
| 680 | 0.526 | −0.353 | −0.382 | 0.080 | 0.127 | 0.024 | 0.03 | 0.03 | 0.03 |
| 600 | 0.623 | −0.398 | −0.424 | 0.145 | 0.186 | 0.024 | 0.03 | 0.03 | 0.03 |
| 520 | 0.763 | −0.466 | −0.479 | 0.236 | 0.271 | 0.022 | 0.03 | 0.03 | 0.03 |
| 450 | 0.852 | −0.513 | −0.521 | 0.332 | 0.339 | 0.023 | 0.03 | 0.02 | 0.03 |
| 390 | 0.904 | −0.541 | −0.542 | 0.393 | 0.405 | 0.024 | 0.03 | 0.03 | 0.03 |
| 340 | 0.955 | −0.571 | −0.574 | 0.471 | 0.479 | 0.024 | 0.03 | 0.03 | 0.03 |
| 300 | 0.980 | −0.586 | −0.586 | 0.542 | 0.524 | 0.027 | 0.03 | 0.03 | 0.03 |
| 288 | 0.988 | −0.591 | −0.591 | 0.563 | 0.540 | 0.029 | 0.03 | 0.03 | 0.03 |
| 277 | 0.992 | −0.594 | −0.593 | 0.587 | 0.557 | 0.030 | 0.03 | 0.03 | 0.03 |
| 266 | 0.993 | −0.594 | −0.594 | 0.602 | 0.573 | 0.030 | 0.04 | 0.03 | 0.03 |
| 260 | 0.996 | −0.596 | −0.596 | 0.617 | 0.577 | 0.031 | 0.04 | 0.03 | 0.03 |
| 244 | 0.997 | −0.598 | −0.598 | 0.653 | 0.610 | 0.034 | 0.04 | 0.04 | 0.04 |
| 233 | 0.998 | −0.598 | −0.598 | 0.677 | 0.631 | 0.039 | 0.05 | 0.04 | 0.04 |
| 225 | 0.998 | −0.598 | −0.598 | 0.690 | 0.645 | 0.040 | 0.05 | 0.04 | 0.04 |
| 210 | 0.999 | −0.599 | −0.599 | 0.722 | 0.675 | 0.046 | 0.07 | 0.04 | 0.04 |
| 199 | 0.999 | −0.599 | −0.599 | 0.754 | 0.702 | 0.060 | 0.08 | 0.06 | 0.05 |
| 195 | 0.999 | −0.599 | −0.599 | 0.773 | 0.721 | 0.069 | 0.10 | 0.06 | 0.06 |
| 188 | 0.999 | −0.599 | −0.599 | 0.788 | 0.745 | 0.074 | 0.12 | 0.08 | 0.05 |
| 177 | 1.000 | −0.600 | −0.600 | 0.821 | 0.768 | 0.087 | 0.14 | 0.09 | 0.06 |
| 170 | 1.000 | −0.600 | −0.600 | 0.842 | 0.794 | 0.091 | 0.17 | 0.10 | 0.06 |
| 145 | 1.000 | −0.600 | −0.600 | 0.884 | 0.840 | 0.125 | 0.21 | 0.14 | 0.09 |
| 125 | 1.000 | −0.600 | −0.600 | 0.894 | 0.880 | 0.136 | 0.24 | 0.16 | 0.10 |
| 105 | 1.000 | −0.600 | −0.600 | 0.908 | 0.899 | 0.145 | 0.25 | 0.17 | 0.10 |
| 90 | 1.000 | −0.600 | −0.600 | 0.920 | 0.910 | 0.154 | 0.26 | 0.18 | 0.11 |
| 75 | 1.000 | −0.600 | −0.600 | 0.926 | 0.914 | 0.156 | 0.27 | 0.19 | 0.11 |
| 62 | 1.000 | −0.600 | −0.600 | 0.926 | 0.917 | 0.154 | 0.26 | 0.18 | 0.11 |
| 50 | 1.000 | −0.600 | −0.600 | 0.924 | 0.919 | 0.154 | 0.27 | 0.19 | 0.11 |
| 40 | 1.000 | −0.600 | −0.600 | 0.925 | 0.918 | 0.154 | 0.27 | 0.19 | 0.11 |

Order of Br/I in those boxes. α is the Warren–Cowley parameter of a shell, with its number of neighbours: negative where unlike neighbours are commoner than by chance. The strongest wave's share of the occupations' variance, and the correlation beyond a quarter of the box along each axis (a root mean square), are near 0 without long-range order. Both leave out the order that comes from each element's preference for kinds of site, which the next table has, so they are also 0 in a crystal that is fully ordered in that way
| T (K) | α at 3.78 Å (12) | α at 5.32 Å (5.6) | α at 5.65 Å (0.4) | Strongest wave | Far along a | Far along b | Far along c |
| --- | --- | --- | --- | --- | --- | --- | --- |
| 40000 | −0.002 | 0.000 | −0.009 | 0.026 | 0.03 | 0.03 | 0.03 |
| 16000 | −0.001 | −0.001 | −0.006 | 0.026 | 0.03 | 0.03 | 0.03 |
| 9000 | −0.001 | 0.001 | 0.002 | 0.027 | 0.03 | 0.03 | 0.03 |
| 6000 | 0.000 | 0.000 | −0.005 | 0.026 | 0.03 | 0.03 | 0.03 |
| 4000 | −0.001 | 0.001 | −0.010 | 0.026 | 0.03 | 0.03 | 0.03 |
| 3000 | −0.001 | 0.001 | −0.026 | 0.027 | 0.03 | 0.03 | 0.03 |
| 2400 | 0.001 | 0.000 | −0.027 | 0.027 | 0.03 | 0.03 | 0.03 |
| 2000 | 0.000 | 0.002 | −0.034 | 0.027 | 0.03 | 0.03 | 0.03 |
| 1700 | 0.004 | 0.003 | −0.033 | 0.027 | 0.03 | 0.03 | 0.03 |
| 1450 | 0.003 | 0.006 | −0.054 | 0.027 | 0.03 | 0.03 | 0.03 |
| 1200 | 0.003 | 0.006 | −0.053 | 0.027 | 0.03 | 0.03 | 0.03 |
| 1050 | 0.006 | 0.007 | −0.057 | 0.027 | 0.03 | 0.03 | 0.03 |
| 900 | 0.008 | 0.012 | −0.082 | 0.027 | 0.03 | 0.03 | 0.03 |
| 780 | 0.012 | 0.011 | −0.095 | 0.027 | 0.03 | 0.03 | 0.03 |
| 680 | 0.016 | 0.016 | −0.114 | 0.027 | 0.03 | 0.03 | 0.03 |
| 600 | 0.021 | 0.020 | −0.130 | 0.027 | 0.03 | 0.03 | 0.03 |
| 520 | 0.029 | 0.021 | −0.148 | 0.028 | 0.03 | 0.03 | 0.03 |
| 450 | 0.037 | 0.029 | −0.174 | 0.028 | 0.03 | 0.03 | 0.03 |
| 390 | 0.049 | 0.034 | −0.211 | 0.029 | 0.03 | 0.03 | 0.03 |
| 340 | 0.059 | 0.040 | −0.235 | 0.031 | 0.03 | 0.03 | 0.03 |
| 300 | 0.069 | 0.043 | −0.259 | 0.034 | 0.04 | 0.03 | 0.04 |
| 288 | 0.073 | 0.045 | −0.272 | 0.035 | 0.04 | 0.04 | 0.04 |
| 277 | 0.076 | 0.047 | −0.282 | 0.036 | 0.04 | 0.04 | 0.04 |
| 266 | 0.079 | 0.047 | −0.288 | 0.037 | 0.04 | 0.04 | 0.04 |
| 260 | 0.080 | 0.047 | −0.295 | 0.038 | 0.04 | 0.04 | 0.04 |
| 244 | 0.084 | 0.048 | −0.314 | 0.041 | 0.05 | 0.04 | 0.04 |
| 233 | 0.087 | 0.048 | −0.318 | 0.046 | 0.05 | 0.05 | 0.05 |
| 225 | 0.089 | 0.048 | −0.328 | 0.049 | 0.06 | 0.05 | 0.05 |
| 210 | 0.091 | 0.047 | −0.346 | 0.054 | 0.07 | 0.05 | 0.05 |
| 199 | 0.089 | 0.040 | −0.344 | 0.071 | 0.09 | 0.07 | 0.06 |
| 195 | 0.090 | 0.041 | −0.369 | 0.080 | 0.10 | 0.07 | 0.07 |
| 188 | 0.088 | 0.035 | −0.361 | 0.087 | 0.13 | 0.09 | 0.06 |
| 177 | 0.083 | 0.023 | −0.350 | 0.104 | 0.15 | 0.11 | 0.08 |
| 170 | 0.083 | 0.023 | −0.376 | 0.110 | 0.19 | 0.12 | 0.08 |
| 145 | 0.076 | 0.003 | −0.367 | 0.157 | 0.25 | 0.18 | 0.12 |
| 125 | 0.071 | −0.011 | −0.396 | 0.175 | 0.28 | 0.20 | 0.12 |
| 105 | 0.064 | −0.028 | −0.393 | 0.191 | 0.31 | 0.22 | 0.13 |
| 90 | 0.059 | −0.043 | −0.399 | 0.211 | 0.34 | 0.25 | 0.15 |
| 75 | 0.055 | −0.059 | −0.406 | 0.217 | 0.36 | 0.26 | 0.15 |
| 62 | 0.055 | −0.067 | −0.402 | 0.217 | 0.36 | 0.26 | 0.15 |
| 50 | 0.054 | −0.077 | −0.407 | 0.223 | 0.37 | 0.27 | 0.16 |
| 40 | 0.055 | −0.085 | −0.397 | 0.227 | 0.37 | 0.28 | 0.16 |

The three sizes side by side, as 4×2×2 / 6×4×2 / 6×6×4 cells, with about 2667 / 672 / 114 kept sweeps at each temperature. A larger box whose energy stays above a smaller one's may have fallen out of equilibrium, and its entropy is then too high
| T (K) | Energy (meV/atom) | Heat capacity (k per shared site) | Strongest wave of Cr/Cu/Zn |
| --- | --- | --- | --- |
| 40000 | 28.59 / 28.87 / 28.96 | 0.00 / 0.00 / 0.00 | 0.18 / 0.08 / 0.03 |
| 16000 | 27.63 / 28.01 / 28.05 | 0.00 / 0.00 / 0.00 | 0.18 / 0.07 / 0.03 |
| 9000 | 26.65 / 26.90 / 26.90 | 0.00 / 0.00 / 0.00 | 0.18 / 0.08 / 0.03 |
| 6000 | 25.40 / 25.63 / 25.73 | 0.01 / 0.01 / 0.01 | 0.18 / 0.07 / 0.03 |
| 4000 | 23.74 / 23.87 / 23.96 | 0.01 / 0.01 / 0.02 | 0.18 / 0.08 / 0.03 |
| 3000 | 22.09 / 22.26 / 22.31 | 0.02 / 0.02 / 0.02 | 0.18 / 0.08 / 0.03 |
| 2400 | 20.62 / 20.73 / 20.87 | 0.03 / 0.03 / 0.04 | 0.18 / 0.08 / 0.03 |
| 2000 | 19.27 / 19.44 / 19.48 | 0.04 / 0.05 / 0.04 | 0.17 / 0.07 / 0.03 |
| 1700 | 17.96 / 18.13 / 18.16 | 0.06 / 0.06 / 0.06 | 0.17 / 0.07 / 0.03 |
| 1450 | 16.64 / 16.79 / 16.81 | 0.07 / 0.07 / 0.07 | 0.17 / 0.07 / 0.03 |
| 1200 | 15.01 / 15.08 / 15.11 | 0.09 / 0.09 / 0.10 | 0.16 / 0.07 / 0.03 |
| 1050 | 13.63 / 13.73 / 13.80 | 0.11 / 0.11 / 0.10 | 0.16 / 0.07 / 0.03 |
| 900 | 12.12 / 12.25 / 12.18 | 0.13 / 0.12 / 0.14 | 0.15 / 0.07 / 0.03 |
| 780 | 10.52 / 10.63 / 10.71 | 0.16 / 0.16 / 0.16 | 0.15 / 0.06 / 0.03 |
| 680 | 8.84 / 9.17 / 9.17 | 0.21 / 0.18 / 0.17 | 0.14 / 0.06 / 0.02 |
| 600 | 7.43 / 7.59 / 7.83 | 0.24 / 0.20 / 0.22 | 0.13 / 0.06 / 0.02 |
| 520 | 5.84 / 6.08 / 6.13 | 0.25 / 0.24 / 0.19 | 0.12 / 0.06 / 0.02 |
| 450 | 4.29 / 4.60 / 4.75 | 0.21 / 0.20 / 0.18 | 0.12 / 0.05 / 0.02 |
| 390 | 3.27 / 3.37 / 3.63 | 0.20 / 0.20 / 0.17 | 0.12 / 0.05 / 0.02 |
| 340 | 2.42 / 2.46 / 2.58 | 0.22 / 0.22 / 0.18 | 0.12 / 0.06 / 0.02 |
| 300 | 1.65 / 1.71 / 1.76 | 0.22 / 0.22 / 0.20 | 0.13 / 0.06 / 0.03 |
| 288 | 1.41 / 1.48 / 1.52 | 0.23 / 0.22 / 0.21 | 0.13 / 0.06 / 0.03 |
| 277 | 1.18 / 1.27 / 1.29 | 0.24 / 0.23 / 0.22 | 0.14 / 0.07 / 0.03 |
| 266 | 0.98 / 1.07 / 1.08 | 0.26 / 0.23 / 0.23 | 0.14 / 0.07 / 0.03 |
| 260 | 0.88 / 0.92 / 0.96 | 0.25 / 0.23 / 0.23 | 0.15 / 0.07 / 0.03 |
| 244 | 0.45 / 0.61 / 0.61 | 0.28 / 0.24 / 0.23 | 0.17 / 0.07 / 0.03 |
| 233 | 0.22 / 0.35 / 0.38 | 0.30 / 0.26 / 0.24 | 0.17 / 0.08 / 0.04 |
| 225 | −0.02 / 0.18 / 0.21 | 0.29 / 0.26 / 0.24 | 0.18 / 0.09 / 0.04 |
| 210 | −0.57 / −0.15 / −0.12 | 0.34 / 0.27 / 0.24 | 0.26 / 0.10 / 0.05 |
| 199 | −0.79 / −0.44 / −0.39 | 0.33 / 0.29 / 0.25 | 0.26 / 0.12 / 0.06 |
| 195 | −0.86 / −0.55 / −0.51 | 0.34 / 0.30 / 0.23 | 0.26 / 0.12 / 0.07 |
| 188 | −1.18 / −0.82 / −0.68 | 0.28 / 0.30 / 0.24 | 0.32 / 0.18 / 0.07 |
| 177 | −1.38 / −1.08 / −0.95 | 0.27 / 0.31 / 0.20 | 0.33 / 0.21 / 0.09 |
| 170 | −1.64 / −1.26 / −1.11 | 0.20 / 0.27 / 0.19 | 0.37 / 0.21 / 0.09 |
| 145 | −2.04 / −1.80 / −1.55 | 0.11 / 0.16 / 0.16 | 0.40 / 0.30 / 0.13 |
| 125 | −2.22 / −2.10 / −1.83 | 0.08 / 0.12 / 0.11 | 0.40 / 0.35 / 0.14 |
| 105 | −2.36 / −2.28 / −2.03 | 0.07 / 0.08 / 0.08 | 0.40 / 0.36 / 0.14 |
| 90 | −2.44 / −2.40 / −2.16 | 0.07 / 0.07 / 0.06 | 0.40 / 0.37 / 0.15 |
| 75 | −2.53 / −2.48 / −2.27 | 0.07 / 0.07 / 0.06 | 0.40 / 0.37 / 0.16 |
| 62 | −2.61 / −2.55 / −2.33 | 0.06 / 0.06 / 0.04 | 0.40 / 0.37 / 0.15 |
| 50 | −2.68 / −2.62 / −2.39 | 0.08 / 0.06 / 0.04 | 0.40 / 0.37 / 0.15 |
| 40 | −2.72 / −2.67 / −2.42 | 0.05 / 0.05 / 0.02 | 0.40 / 0.37 / 0.15 |
